# A search for the easiest hydrolysis for S6: PtPb3Cl10

Its self-consistent runs, the preliminary ones and those for corrections included. Energies and band edges depend on the cutoff and k-points, and different programs and functionals share no zero
| Program | Functional | Cutoff (eV) | Cell | Å³/atom | k-points | Energy (eV) | Pressure (GPa) | Largest force (eV/Å) |
| --- | --- | --- | --- | --- | --- | --- | --- | --- |
| VASP | r2scan+rvv10 (spin) | 500 | Pb4Cl8 | 26.888 | 8 | −285.51118 |  | 0.0285 |
| VASP | r2scan+rvv10 | 600 | Pb4Cl8 | 25.829 | 6 | −285.58023 | −0.005 | 0.0029 |
| VASP | r2scan+rvv10 | 600 | Pb4Cl8 | 25.829 | 18 | −285.58314 | 0.064 | 0.0036 |
| VASP | r2scan+rvv10 (spin) | 500 | Pt2Pb2Cl12 | 25.897 | 7 | −297.76150 |  | 0.0985 |
| VASP | r2scan+rvv10 | 600 | Pt2Pb2Cl12 | 25.038 | 5 | −297.96430 | 0.009 | 0.0090 |
| VASP | r2scan+rvv10 | 600 | Pt2Pb2Cl12 | 25.010 | 5 | −297.96437 | 0.005 | 0.0007 |
| VASP | r2scan+rvv10 | 600 | Pt2Pb2Cl12 | 25.010 | 24 | −297.96611 | 0.079 | 0.0021 |
| VASP | r2scan+rvv10 | 600 | O1H2 | 650.000 | 1 | −15.06425 | −0.002 | 0.0013 |
| VASP | r2scan+rvv10 | 600 | O1H2 | 650.000 | 1 | −15.06427 | −0.002 | 0.0012 |
| VASP | r2scan+rvv10 | 600 | Cl1H1 | 975.000 | 1 | −10.09777 | −0.000 | 0.0006 |
| VASP | r2scan+rvv10 | 600 | Cl1H1 | 975.000 | 1 | −10.09776 | −0.000 | 0.0006 |
| VASP | r2scan+rvv10 (spin) | 500 | H2Pb2Cl2O2 | 18.031 | 13 | −151.50874 |  | 0.1484 |
| VASP | r2scan+rvv10 | 600 | H2Pb2Cl2O2 | 17.304 | 9 | −151.54982 | 0.002 | 0.0069 |
| VASP | r2scan+rvv10 | 600 | H2Pb2Cl2O2 | 17.304 | 50 | −151.55303 | −0.016 | 0.0071 |
| VASP | r2scan+rvv10 (spin) | 500 | Pt2O4 | 10.740 | 20 | −129.20267 |  | 0.1480 |
| VASP | r2scan+rvv10 | 600 | Pt2O4 | 10.629 | 20 | −129.21823 | 0.181 | 0.0192 |
| VASP | r2scan+rvv10 | 600 | Pt2O4 | 10.629 | 84 | −129.21918 | 0.134 | 0.0198 |
| VASP | r2scan+rvv10 | 600 | Pt2O4 | 10.629 | 63 | −129.21937 | 0.137 | 0.0199 |
